# Searches of neighbouring compositions: K2Rb2AgHgAs6S18

DFT here is VASP in r²SCAN+rVV10. “The potential” is a learned interatomic potential.

RbHgAsS3, as DFT relaxed it:
P21/c; a 6.237, b 15.929, c 8.256, α 90.0, β 129.5, γ 90.0
Rb 4e 0.790 0.584 0.717
Hg 4e 0.268 0.749 0.640
As 4e 0.765 0.906 0.692
S 4e 0.758 0.783 0.570
S 4e 0.146 0.603 0.540
S 4e 0.601 0.395 0.810
Rb has 8 S at 3.30–3.82 Å; Hg has 2 S at 2.41–2.42 Å; As has 3 S at 2.20–2.29 Å.

The relaxation of RbHgAsS3 on the coarser k-mesh, printed by the script:
step   energy/eV  volume/Å³  force/(eV/Å)  pressure/GPa  cycles
   1  -424.33601    621.703        0.2184         0.873      14
   2  -424.35154    634.207        0.2106         0.422      12
   3  -424.38428    632.337        0.0458         0.068      17
   4  -424.38899    632.229        0.0314          0.09      13
   5  -424.18505    632.229        0.1599         0.129      13
   6  -424.17244    644.937        0.1578        -0.249      13
   7  -424.20001    633.106        0.0216          0.07      14

VASP's OSZICAR for RbHgAsS3, on the final 4×4×2 k-mesh:
       N       E                     dE             d eps       ncg     rms          rms(c)
DAV:   1    -0.424383351555E+03   -0.42438E+03   -0.83348E+00  8368   0.143E+01    0.819E+00
DAV:   2    -0.424195303072E+03    0.18805E+00   -0.98180E-01 10032   0.648E+00    0.736E+00
DAV:   3    -0.424197089456E+03   -0.17864E-02   -0.18774E-01 10064   0.140E+00    0.260E+00
DAV:   4    -0.424199147062E+03   -0.20576E-02   -0.30114E-02 11864   0.646E-01    0.550E+00
DAV:   5    -0.424205148132E+03   -0.60011E-02   -0.21380E-02  9800   0.906E-01    0.407E+00
DAV:   6    -0.424200301423E+03    0.48467E-02   -0.11464E-02  9280   0.786E-01    0.254E+00
DAV:   7    -0.424200258277E+03    0.43146E-04   -0.23452E-03  8984   0.125E-01    0.129E+00
DAV:   8    -0.424200224079E+03    0.34199E-04   -0.15061E-04  9688   0.489E-02    0.114E+00
DAV:   9    -0.424200098301E+03    0.12578E-03   -0.99967E-05  7664   0.568E-02    0.738E-01
DAV:  10    -0.424200020722E+03    0.77579E-04   -0.20120E-04  9016   0.684E-02    0.182E-01
DAV:  11    -0.424200010747E+03    0.99743E-05   -0.40503E-05  6560   0.285E-02    0.702E-02
DAV:  12    -0.424200009156E+03    0.15910E-05   -0.74200E-06  4256   0.111E-02
   1 F= -.42420001E+03 E0= -.42420001E+03  d E =-.124244E-37

KHgAsS3, as DFT relaxed it:
P21/c; a 6.102, b 15.838, c 8.263, α 90.0, β 131.0, γ 90.0
K 4e 0.286 0.083 0.709
Hg 4e 0.758 0.251 0.651
As 4e 0.264 0.406 0.700
S 4e 0.656 0.102 0.558
S 4e 0.879 0.401 0.688
S 4e 0.250 0.223 0.093
K has 6 S at 3.17–3.34 Å; Hg has 4 S at 2.43–2.86 Å; As has 3 S at 2.21–2.29 Å.

The relaxation of KHgAsS3 on the coarser k-mesh, printed by the script:
step   energy/eV  volume/Å³  force/(eV/Å)  pressure/GPa  cycles
   1  -393.40776    598.937        0.1998          0.86       9
   2  -393.42301    610.985        0.1942         0.397      14
   3  -393.48176     608.13        0.0646          0.08      16
   4  -393.50787    604.386        0.0578        -0.003      17
   5  -393.51939    602.611        0.0537         0.008      15
   6  -393.52073    602.814        0.0274         0.038      15
   7  -393.28457    602.815        0.1659         0.162      10
   8  -393.26859    614.936        0.1651        -0.252      12
   9  -393.30492    602.916        0.0445         0.041      12
  10   -393.3008    602.548         0.035         0.052      17

VASP's OSZICAR for KHgAsS3, on the final 4×4×2 k-mesh:
       N       E                     dE             d eps       ncg     rms          rms(c)
DAV:   1    -0.393416434313E+03   -0.39342E+03   -0.71653E+00  8416   0.140E+01    0.490E+00
DAV:   2    -0.393299349431E+03    0.11708E+00   -0.62312E-01 10232   0.603E+00    0.347E+00
DAV:   3    -0.393302088470E+03   -0.27390E-02   -0.22075E-01  9736   0.219E+00    0.141E+00
DAV:   4    -0.393300541615E+03    0.15469E-02   -0.23878E-02  9888   0.104E+00    0.106E+00
DAV:   5    -0.393301255953E+03   -0.71434E-03   -0.67504E-03  9248   0.373E-01    0.438E-01
DAV:   6    -0.393300784564E+03    0.47139E-03   -0.14164E-03 10224   0.289E-01    0.287E-01
DAV:   7    -0.393300789776E+03   -0.52119E-05   -0.58843E-04  9496   0.923E-02    0.878E-02
DAV:   8    -0.393300792908E+03   -0.31320E-05   -0.39296E-05  6160   0.328E-02
   1 F= -.39330079E+03 E0= -.39330079E+03  d E =-.545255E-82

Rb2HgAs2S6, as DFT relaxed it:
P1; a 6.872, b 7.118, c 13.397, α 84.2, β 84.4, γ 71.0
Rb 0.735 0.897 0.691
Rb 0.500 0.186 0.392
Rb 0.233 0.897 0.192
Rb 0.998 0.185 0.893
Hg 0.905 0.598 0.093
Hg 0.406 0.598 0.593
As 0.493 0.328 0.068
As 0.257 0.553 0.852
As 0.757 0.553 0.352
As 0.994 0.328 0.568
S 0.288 0.275 0.633
S 0.753 0.405 0.688
S 0.786 0.275 0.133
S 0.941 0.718 0.918
S 0.982 0.094 0.486
S 0.970 0.603 0.463
S 0.251 0.405 0.189
S 0.468 0.602 0.964
S 0.757 0.807 0.240
S 0.480 0.094 0.987
S 0.258 0.806 0.740
S 0.442 0.720 0.419
Rb has 8 or 9 S at 3.33–3.98 Å; Hg has 4 S at 2.43–2.70 Å; As has 3 or 4 S at 2.11–2.31 Å.

The relaxation of Rb2HgAs2S6 on the coarser k-mesh, printed by the script:
step   energy/eV  volume/Å³  force/(eV/Å)  pressure/GPa  cycles
   1  -325.36595    602.722        0.1791         0.873      14
   2  -325.38182    614.847         0.179         0.471      14
   3   -325.4026    614.881         0.035         0.065      14

VASP's OSZICAR for Rb2HgAs2S6, on the final 4×4×2 k-mesh:
       N       E                     dE             d eps       ncg     rms          rms(c)
DAV:   1    -0.325585366348E+03   -0.32559E+03   -0.66579E+00  6712   0.141E+01    0.602E+00
DAV:   2    -0.325466248265E+03    0.11912E+00   -0.75915E-01  8704   0.582E+00    0.938E+00
DAV:   3    -0.325469144974E+03   -0.28967E-02   -0.12468E-01  8304   0.118E+00    0.549E+00
DAV:   4    -0.325470310636E+03   -0.11657E-02   -0.33400E-02 10360   0.559E-01    0.402E+00
DAV:   5    -0.325471245284E+03   -0.93465E-03   -0.24404E-02  8440   0.114E+00    0.418E+00
DAV:   6    -0.325470503901E+03    0.74138E-03   -0.59912E-03  7768   0.423E-01    0.278E+00
DAV:   7    -0.325470401487E+03    0.10241E-03   -0.66386E-04  8312   0.924E-02    0.150E+00
DAV:   8    -0.325470355835E+03    0.45652E-04   -0.23684E-04  8384   0.373E-02    0.843E-01
DAV:   9    -0.325470171996E+03    0.18384E-03   -0.12447E-04  7056   0.737E-02    0.611E-01
DAV:  10    -0.325470037945E+03    0.13405E-03   -0.30567E-04  7768   0.992E-02    0.197E-01
DAV:  11    -0.325470046207E+03   -0.82624E-05   -0.44815E-05  4920   0.256E-02    0.196E-01
DAV:  12    -0.325470046583E+03   -0.37596E-06   -0.16670E-06  3336   0.934E-03
   1 F= -.32547005E+03 E0= -.32547005E+03  d E =-.758916E-19

RbHgAsS4, as DFT relaxed it:
P-1; a 6.181, b 6.400, c 9.588, α 99.6, β 92.8, γ 90.2
Rb 2i 0.764 0.707 0.639
Hg 2i 0.283 0.745 0.985
As 2i 0.837 0.775 0.217
S 2i 0.804 0.225 0.766
S 2i 0.736 0.456 0.255
S 2i 0.278 0.998 0.620
S 2i 0.735 0.819 0.003
Rb has 9 S at 3.33–3.76 Å; Hg has 4 S at 2.44–2.83 Å; As has 4 S at 2.10–2.23 Å.

The relaxation of RbHgAsS4 on the coarser k-mesh, printed by the script:
step   energy/eV  volume/Å³  force/(eV/Å)  pressure/GPa  cycles
   1   -227.3797    368.217        0.2115         0.997      13
   2  -227.38335     375.62        0.2114         0.693      11
   3  -227.40165    373.893        0.0465         0.059      19
   4  -227.40315    372.174        0.0334         0.042      20
   5  -227.40321    372.014        0.0107         0.102      14
   6  -227.40371    373.535        0.0114         0.089      15

VASP's OSZICAR for RbHgAsS4, on the final 4×4×3 k-mesh:
       N       E                     dE             d eps       ncg     rms          rms(c)
DAV:   1    -0.227500838624E+03   -0.22750E+03   -0.46904E+00  5945   0.144E+01    0.574E+00
DAV:   2    -0.227400608688E+03    0.10023E+00   -0.53100E-01  7872   0.640E+00    0.428E+00
DAV:   3    -0.227400951559E+03   -0.34287E-03   -0.99682E-02  7433   0.147E+00    0.216E+00
DAV:   4    -0.227402610539E+03   -0.16590E-02   -0.15309E-02  8768   0.696E-01    0.392E+00
DAV:   5    -0.227405696227E+03   -0.30857E-02   -0.86280E-03  7145   0.802E-01    0.239E+00
DAV:   6    -0.227402954842E+03    0.27414E-02   -0.63839E-03  7192   0.811E-01    0.986E-01
DAV:   7    -0.227402976798E+03   -0.21956E-04   -0.11294E-03  6104   0.112E-01    0.614E-01
DAV:   8    -0.227402932450E+03    0.44348E-04   -0.94634E-05  7992   0.598E-02    0.439E-01
DAV:   9    -0.227402854772E+03    0.77679E-04   -0.82490E-05  6624   0.728E-02    0.274E-01
DAV:  10    -0.227402825506E+03    0.29266E-04   -0.80643E-05  6592   0.596E-02    0.108E-01
DAV:  11    -0.227402821852E+03    0.36538E-05   -0.63277E-06  2984   0.193E-02
   1 F= -.22740282E+03 E0= -.22740282E+03  d E =-.191460E-14

KAsS3, as DFT relaxed it:
P21; a 4.600, b 7.444, c 7.659, α 90.0, β 98.9, γ 90.0
K 2a 0.446 0.495 0.816
As 2a 0.777 0.017 0.756
S 2a 0.596 0.368 0.432
S 2a 0.014 0.307 0.079
S 2a 0.092 0.063 0.543
K has 8 S at 3.27–3.76 Å; As has 3 S at 2.14–2.37 Å; S–S contacts of 2.03 Å.

The relaxation of KAsS3 on the coarser k-mesh, printed by the script:
step  energy/eV  volume/Å³  force/(eV/Å)  pressure/GPa  cycles
   1  -98.11183    272.303        0.1112        -0.571      10
   2  -98.13385    266.886        0.1126        -0.265       9
   3  -98.16312    259.258        0.0357         0.063      10
   4  -98.16408    259.074        0.0188         0.093      11

VASP's OSZICAR for KAsS3, on the final 5×3×3 k-mesh:
       N       E                     dE             d eps       ncg     rms          rms(c)
DAV:   1    -0.981984038946E+02   -0.98198E+02   -0.23424E+00  2128   0.978E+00    0.168E+00
DAV:   2    -0.981705861244E+02    0.27818E-01   -0.23861E-01  2772   0.408E+00    0.141E+00
DAV:   3    -0.981676451740E+02    0.29410E-02   -0.49068E-02  2816   0.126E+00    0.854E-01
DAV:   4    -0.981683480930E+02   -0.70292E-03   -0.80215E-03  2536   0.504E-01    0.308E-01
DAV:   5    -0.981682612940E+02    0.86799E-04   -0.12316E-03  3008   0.218E-01    0.105E-01
DAV:   6    -0.981682686054E+02   -0.73113E-05   -0.18461E-04  2824   0.697E-02    0.668E-02
DAV:   7    -0.981682569989E+02    0.11606E-04   -0.53266E-05  2632   0.497E-02    0.138E-02
DAV:   8    -0.981682554480E+02    0.15509E-05   -0.22491E-05  2300   0.226E-02
   1 F= -.98168255E+02 E0= -.98168255E+02  d E =-.124677E-24

RbAsS2, as DFT relaxed it:
Cc; a 7.706, b 10.618, c 12.240, α 90.0, β 105.8, γ 90.0
Rb 4a 0.488 0.273 0.264
Rb 4a 0.438 0.021 0.502
As 4a 0.499 0.646 0.171
As 4a 0.445 0.577 0.438
S 4a 0.220 0.013 0.205
S 4a 0.833 0.114 0.984
S 4a 0.290 0.718 0.497
S 4a 0.786 0.048 0.248
Rb has 7 S at 3.20–3.95 Å; As has 3 S at 2.15–2.34 Å.

The relaxation of RbAsS2 on the coarser k-mesh, printed by the script:
step   energy/eV  volume/Å³  force/(eV/Å)  pressure/GPa  cycles
   1  -195.68098    514.126        0.1008        -0.622      13
   2  -195.72181    503.899        0.1053         -0.41      11
   3  -195.77041    490.461        0.0499        -0.189      13
   4  -195.78058    479.812        0.0238         0.082      14
   5  -195.78133    481.513         0.022         0.018      19
   6  -195.78144    481.736        0.0023         0.036      16

VASP's OSZICAR for RbAsS2, on the final 4×4×2 k-mesh:
       N       E                     dE             d eps       ncg     rms          rms(c)
DAV:   1    -0.195861400896E+03   -0.19586E+03   -0.44101E+00  2960   0.105E+01    0.600E+00
DAV:   2    -0.195783876431E+03    0.77524E-01   -0.33465E-01  3984   0.301E+00    0.319E+00
DAV:   3    -0.195778830546E+03    0.50459E-02   -0.15351E-01  4000   0.147E+00    0.393E+00
DAV:   4    -0.195786722082E+03   -0.78915E-02   -0.38607E-02  3864   0.656E-01    0.273E+00
DAV:   5    -0.195779175959E+03    0.75461E-02   -0.15296E-02  3856   0.808E-01    0.175E+00
DAV:   6    -0.195779663116E+03   -0.48716E-03   -0.89876E-03  3368   0.309E-01    0.241E-01
DAV:   7    -0.195779645498E+03    0.17618E-04   -0.75816E-04  4608   0.112E-01    0.539E-01
DAV:   8    -0.195779664130E+03   -0.18632E-04   -0.16861E-04  3400   0.446E-02    0.445E-01
DAV:   9    -0.195779661367E+03    0.27625E-05   -0.17233E-05  2624   0.223E-02
   1 F= -.19577966E+03 E0= -.19577966E+03  d E =-.618535E-12

KAsS2, as DFT relaxed it:
Cc; a 7.481, b 10.119, c 12.079, α 90.0, β 108.0, γ 90.0
K 4a 0.508 0.278 0.737
K 4a 0.560 0.022 0.496
As 4a 0.498 0.656 0.829
As 4a 0.553 0.576 0.559
S 4a 0.769 0.015 0.791
S 4a 0.177 0.123 0.022
S 4a 0.712 0.722 0.500
S 4a 0.218 0.053 0.757
K has 7 S at 3.07–3.69 Å; As has 3 S at 2.16–2.33 Å.

The relaxation of KAsS2 on the coarser k-mesh, printed by the script:
step   energy/eV  volume/Å³  force/(eV/Å)  pressure/GPa  cycles
   1  -164.91868    465.694        0.1196        -0.681       9
   2  -164.96416    456.432        0.1231        -0.441      11
   3  -165.01573    444.163         0.067        -0.182      10
   4  -165.03025    433.333        0.0315          0.09      10
   5  -165.03094     434.77        0.0085         0.033      12

VASP's OSZICAR for KAsS2, on the final 4×4×2 k-mesh:
       N       E                     dE             d eps       ncg     rms          rms(c)
DAV:   1    -0.165067572670E+03   -0.16507E+03   -0.40503E+00  3160   0.109E+01    0.220E+00
DAV:   2    -0.165032548182E+03    0.35024E-01   -0.37279E-01  3952   0.499E+00    0.174E+00
DAV:   3    -0.165025799839E+03    0.67483E-02   -0.86485E-02  4104   0.142E+00    0.863E-01
DAV:   4    -0.165026752944E+03   -0.95310E-03   -0.16444E-02  3584   0.794E-01    0.405E-01
DAV:   5    -0.165026711712E+03    0.41231E-04   -0.30255E-03  4384   0.346E-01    0.108E-01
DAV:   6    -0.165026711018E+03    0.69441E-06   -0.52397E-04  3928   0.143E-01    0.561E-02
DAV:   7    -0.165026701541E+03    0.94776E-05   -0.11075E-04  3816   0.634E-02    0.231E-02
DAV:   8    -0.165026693703E+03    0.78379E-05   -0.20805E-05  2976   0.414E-02    0.118E-02
DAV:   9    -0.165026690650E+03    0.30524E-05   -0.81125E-06  2040   0.169E-02
   1 F= -.16502669E+03 E0= -.16502669E+03  d E =-.130762E-24

The lowest states of the two searches for KHgAsS4, in the potential:
group  atoms  Å³/atom  meV/atom
Pnn2      28    26.05       0.0
Cc        14    26.08       1.3
Cc        14    26.08       1.3
C222      28    26.14       4.0
P1        28    26.19       4.1
P1        14    26.12       5.0
P1        14    26.13       5.0
C2         7    25.70       5.1
C2         7    25.70       5.1
Pc        28    26.15       5.2
Ama2      14    26.14       5.5
Cc        14    25.02       6.0

The lowest of them:
Pnn2; a 10.615, b 10.802, c 6.361, α 90.0, β 90.0, γ 90.0
K 2a 0.500 0.500 0.045
K 2b 0.500 0.000 0.086
Hg 4c 0.683 0.310 0.520
As 4c 0.790 0.234 0.035
S 4c 0.776 0.080 0.242
S 4c 0.786 0.405 0.227
S 4c 0.613 0.237 0.851
S 4c 0.944 0.242 0.820
K has 8 S at 3.18–3.41 Å; Hg has 2 S at 2.37–2.39 Å; As has 4 S at 2.12–2.21 Å.

The lowest states of the two searches for RbHgAsS4, in the potential:
group  atoms  Å³/atom  meV/atom
P-1       14    26.30       0.0
P-1       14    26.30       0.0
Pnn2      28    27.64       0.0
Pnn2      28    27.64       0.0
P1        28    26.74       0.1
Cc        14    27.67       0.3
Cc        14    27.67       0.3
P21       14    26.97       0.4
P1        28    26.98       0.4
P21       14    26.68       0.8
P1        28    27.67       1.6
P1        14    26.27       3.2

The lowest of them:
P-1; a 6.135, b 6.362, c 9.576, α 80.5, β 87.4, γ 89.8
Rb 2i 0.234 0.284 0.640
Hg 2i 0.721 0.246 0.982
As 2i 0.162 0.227 0.217
S 2i 0.196 0.765 0.769
S 2i 0.266 0.543 0.255
S 2i 0.724 0.002 0.620
S 2i 0.265 0.181 0.004
Rb has 9 S at 3.32–3.78 Å; Hg has 4 S at 2.43–2.82 Å; As has 4 S at 2.10–2.21 Å.

The lowest states of the two searches for KHgAsS3, in the potential:
group  atoms  Å³/atom  meV/atom
P21/c     24    24.96       0.0
P21/c     24    24.96       0.0
C2/c      24    24.86       0.6
C2/c      24    24.86       0.6
Cmce      24    24.56       2.5
Cmce      24    24.56       2.5
P1        24    25.03       3.8
P1        24    25.02       3.8
P1        24    24.92       4.0
P1        24    24.92       4.0
Pc        24    24.95       4.1
P1        24    24.97       4.1

The lowest of them:
P21/c; a 6.035, b 16.014, c 8.513, α 90.0, β 133.3, γ 90.0
K 4e 0.304 0.076 0.716
Hg 4e 0.764 0.250 0.697
As 4e 0.272 0.401 0.725
S 4e 0.680 0.104 0.585
S 4e 0.876 0.398 0.704
S 4e 0.258 0.230 0.134
K has 6 S at 3.11–3.28 Å; Hg has 4 S at 2.45–2.76 Å; As has 3 S at 2.21–2.27 Å.

The lowest states of the two searches for RbHgAsS3, in the potential:
group  atoms  Å³/atom  meV/atom
P21/c     24    25.90       0.0
P21/c     24    25.91       0.0
C2/c      24    25.86       0.6
C2/c      24    25.86       0.6
Cmce      24    25.87       2.0
Cmce      24    25.87       2.0
P1        24    26.33       6.0
P1        24    26.33       6.0
P1        24    26.21       6.2
P1        24    26.21       6.2
P-1       24    26.59       6.3
Pc        24    26.44       7.1

The lowest of them:
P21/c; a 6.176, b 15.917, c 8.275, α 90.0, β 130.2, γ 90.0
Rb 4e 0.791 0.582 0.717
Hg 4e 0.267 0.749 0.650
As 4e 0.765 0.905 0.695
S 4e 0.757 0.780 0.580
S 4e 0.149 0.603 0.545
S 4e 0.605 0.395 0.809
Rb has 8 S at 3.25–3.84 Å; Hg has 4 S at 2.41–2.85 Å; As has 3 S at 2.20–2.27 Å.

The lowest states of the two searches for AgHgAsS4, in the potential:
group  atoms  Å³/atom  meV/atom
Pc        14    22.12       0.0
Pc        14    22.12       0.0
P1        21    22.08       1.6
I-4        7    21.98       3.1
I-4        7    21.99       3.1
Pna21     28    22.45       5.8
Pna21     28    22.45       5.8
P1        28    22.16       6.4
Pc        28    22.18       6.8
P1        28    22.18       7.4
P1        28    22.16       7.7
Pc        14    22.25       7.7

The lowest of them:
Pc; a 6.265, b 6.419, c 9.827, α 90.0, β 128.4, γ 90.0
Ag 2a 0.228 0.351 0.755
Hg 2a 0.994 0.179 0.013
As 2a 0.736 0.678 0.757
S 2a 0.120 0.808 0.977
S 2a 0.794 0.352 0.725
S 2a 0.434 0.717 0.799
S 2a 0.604 0.860 0.530
Ag has 4 S at 2.55–2.60 Å; Hg has 4 S at 2.51–2.60 Å; As has 4 S at 2.17–2.19 Å.

The lowest states of the two searches for K2HgAs2S6, in the potential:
group  atoms  Å³/atom  meV/atom
P1        22    26.67       0.0
P1        22    26.68       0.0
P1        22    26.30       4.0
P1        22    25.72       4.7
P1        22    25.73       4.7
P1        11    25.69       4.8
P1        11    25.68       4.8
P1        22    25.69       4.8
P1        22    26.81       6.0
P1        22    26.41       8.2
P1        22    26.37       9.6
P1        22    26.31      10.6

The lowest of them:
P1; a 6.632, b 9.184, c 9.820, α 87.4, β 85.4, γ 80.0
K 0.428 0.546 0.592
K 0.003 0.501 0.924
K 0.931 0.045 0.095
K 0.502 0.998 0.427
Hg 0.522 0.555 0.179
Hg 0.022 0.058 0.681
As 0.328 0.822 0.930
As 0.986 0.653 0.343
As 0.826 0.322 0.431
As 0.487 0.154 0.844
S 0.105 0.411 0.328
S 0.146 0.802 0.753
S 0.773 0.242 0.825
S 0.474 0.586 0.928
S 0.814 0.729 0.167
S 0.318 0.205 0.031
S 0.607 0.912 0.829
S 0.643 0.300 0.255
S 0.272 0.742 0.322
S 0.972 0.085 0.429
S 0.317 0.229 0.667
S 0.819 0.703 0.531
K has 5 or 7 S at 3.14–3.85 Å (uncounted ones from 3.86); Hg has 4 S at 2.45–2.71 Å; As has 3 or 4 S at 2.11–2.30 Å.

The lowest states of the two searches for Rb2HgAs2S6, in the potential:
group  atoms  Å³/atom  meV/atom
P1        22    27.40       0.0
P1        11    27.26       0.0
P1        22    27.96       8.9
P1        11    27.58      10.6
P1        22    27.88      13.3
P1        22    28.16      15.1
P1        11    28.73      16.8
P1        22    27.61      17.8
P1        11    27.43      17.8
P1        22    27.35      18.0
P21       22    27.11      18.6
Cc        22    27.38      24.9

The lowest of them:
P1; a 6.836, b 7.059, c 13.281, α 84.2, β 84.1, γ 71.4
Rb 0.736 0.898 0.692
Rb 0.502 0.183 0.391
Rb 0.236 0.897 0.193
Rb 0.001 0.181 0.892
Hg 0.910 0.591 0.095
Hg 0.411 0.591 0.595
As 0.491 0.330 0.067
As 0.257 0.555 0.853
As 0.757 0.557 0.353
As 0.993 0.331 0.566
S 0.287 0.273 0.632
S 0.752 0.401 0.689
S 0.784 0.274 0.132
S 0.939 0.716 0.919
S 0.980 0.096 0.483
S 0.965 0.610 0.466
S 0.250 0.400 0.189
S 0.462 0.610 0.966
S 0.760 0.809 0.239
S 0.480 0.096 0.984
S 0.260 0.809 0.739
S 0.441 0.719 0.419
Rb has 8 S at 3.31–3.90 Å; Hg has 4 S at 2.42–2.66 Å; As has 3 or 4 S at 2.11–2.30 Å.

The lowest states of the two searches for KRbAs2S6, in the potential:
group  atoms  Å³/atom  meV/atom
P1        10    27.26       0.0
P1        20    27.27       0.0
P21       20    27.26       0.1
P1        30    27.27       0.2
P1        30    27.27       0.3
P21       20    27.26       0.5
P1        20    27.28       1.1
P1        20    27.19       2.8
P1        20    27.26       3.9
P-1       20    26.89       4.8
P21/m     20    25.54       4.9
P-1       20    25.54       4.9

The lowest of them:
P1; a 4.588, b 6.584, c 9.054, α 89.9, β 89.6, γ 85.5
K 0.209 0.574 0.479
Rb 0.220 0.532 0.979
As 0.616 0.113 0.660
As 0.812 0.988 0.172
S 0.738 0.412 0.714
S 0.688 0.692 0.233
S 0.420 0.210 0.258
S 0.004 0.893 0.748
S 0.121 0.049 0.364
S 0.303 0.053 0.854
K has 8 S at 3.21–3.67 Å; Rb has 8 S at 3.26–3.65 Å; As has 3 S at 2.14–2.36 Å; S–S contacts of 2.04 Å.

The lowest states of the two searches for KRbAgAs3S6, in the potential:
group  atoms  Å³/atom  meV/atom
P-1       24    25.54       0.0
P1        24    26.05       1.0
P1        24    25.54       1.0
P1        24    25.55       1.3
P1        48    26.13       3.0
P1        48    26.11       3.7
P1        24    25.64       6.0
P1        24    25.91       9.4
P1        24    25.90       9.4
P1        24    25.61      10.6
P1        24    25.64      10.8
P1        24    25.73      10.9

The lowest of them:
P1; a 6.110, b 6.270, c 16.653, α 97.9, β 96.1, γ 101.7
K 0.885 0.428 0.142
K 0.428 0.851 0.188
Rb 0.894 0.098 0.557
Rb 0.416 0.180 0.772
Ag 0.204 0.738 0.436
Ag 0.108 0.539 0.894
As 0.322 0.134 0.020
As 0.992 0.144 0.309
As 0.568 0.423 0.358
As 0.399 0.595 0.617
As 0.911 0.683 0.713
As 0.745 0.855 0.971
S 0.432 0.366 0.230
S 0.882 0.912 0.099
S 0.070 0.953 0.907
S 0.043 0.806 0.304
S 0.355 0.907 0.579
S 0.244 0.325 0.422
S 0.674 0.092 0.372
S 0.745 0.573 0.578
S 0.271 0.472 0.025
S 0.564 0.705 0.751
S 0.955 0.371 0.750
S 0.639 0.186 0.957
K has 7 S at 3.20–3.62 Å; Rb has 7 S at 3.22–3.52 Å; Ag has 3 S at 2.43–2.63 Å; As has 3 S at 2.16–2.36 Å.

The lowest states of the two searches for RbAsS3, in the potential:
group    atoms  Å³/atom  meV/atom
P1          20    28.81       0.0
P1          20    28.73       0.1
P212121     20    28.62       0.8
P1          20    28.52       1.0
P1          20    28.64       1.5
P1          10    28.01       2.0
P21/m       10    26.33       2.6
P21/m       10    26.33       2.6
P1          40    28.37       7.0
P21/c       20    28.33       7.1
Pca21       20    27.99       7.5
Pc          10    28.05       7.6

The lowest of them:
P1; a 5.397, b 5.398, c 19.844, α 89.1, β 89.0, γ 85.6
Rb 0.095 0.464 0.915
Rb 0.633 0.006 0.090
Rb 0.609 0.977 0.589
Rb 0.116 0.490 0.416
As 0.085 0.458 0.187
As 0.645 0.014 0.818
As 0.577 0.951 0.319
As 0.056 0.424 0.686
S 0.556 0.931 0.428
S 0.052 0.419 0.578
S 0.080 0.452 0.078
S 0.648 0.017 0.927
S 0.154 0.001 0.305
S 0.630 0.472 0.700
S 0.660 0.507 0.201
S 0.071 0.967 0.804
S 0.133 0.034 0.201
S 0.598 0.440 0.804
S 0.627 0.528 0.305
S 0.104 0.998 0.700
Rb has 8 S at 3.23–3.71 Å; As has 3 S at 2.16–2.31 Å; S–S contacts of 2.07 Å.

The lowest states of the two searches for KAsS3, in the potential:
group  atoms  Å³/atom  meV/atom
P21/c     20    26.52       0.0
P21/c     20    26.52       0.0
P21/c     20    28.35       0.4
P1        30    25.97       1.2
P1        30    26.03       1.4
Pc        20    26.05       1.7
P1        20    26.17       2.5
P21/c     20    24.83       3.4
P1        30    24.81       4.0
P21/c     20    24.75       4.6
P1        10    26.93       5.4
P1         5    26.50       6.1

The lowest of them:
P21/c; a 7.278, b 9.238, c 8.752, α 90.0, β 115.7, γ 90.0
K 2d 0.500 0.000 0.500
K 2b 0.500 0.000 0.000
As 4e 0.106 0.689 0.011
S 4e 0.983 0.612 0.341
S 4e 0.609 0.247 0.784
S 4e 0.864 0.723 0.115
K has 8 S at 3.16–3.64 Å; As has 3 S at 2.16–2.32 Å; S–S contacts of 2.06 Å.

The lowest states of the two searches for RbAgAs2S6, in the potential:
group  atoms  Å³/atom  meV/atom
P21       20    24.64       0.0
P1        10    26.63      15.2
P-1       10    23.92      18.1
P1        60    26.43      18.1
P1        30    26.66      18.2
P1        40    26.43      19.2
P1        20    25.54      30.4
P1        10    25.64      30.6
P1        20    25.56      30.6
P21       20    25.75      30.9
P1        10    25.57      31.9
P-1       10    24.77      33.4

The lowest of them:
P21; a 6.983, b 7.301, c 10.154, α 90.0, β 107.8, γ 90.0
Rb 2a 0.310 0.813 0.719
Ag 2a 0.119 0.212 0.124
As 2a 0.590 0.273 0.849
As 2a 0.296 0.265 0.516
S 2a 0.329 0.406 0.909
S 2a 0.048 0.401 0.587
S 2a 0.238 0.422 0.325
S 2a 0.828 0.433 0.996
S 2a 0.102 0.257 0.770
S 2a 0.560 0.433 0.652
Rb has 9 S at 3.40–3.90 Å; Ag has 3 S at 2.46–2.61 Å; As has 3 S at 2.18–2.31 Å; S–S contacts of 2.06–2.08 Å.
